# A search for the first reaction for F2-1: YScAl16Hg2O28

Its self-consistent runs, the preliminary ones and those for corrections included. Energies and band edges depend on the cutoff and k-points, and different programs and functionals share no zero
| Program | Functional | Cutoff (eV) | Cell | Å³/atom | k-points | Energy (eV) | Pressure (GPa) | Largest force (eV/Å) |
| --- | --- | --- | --- | --- | --- | --- | --- | --- |
| VASP | r2scan+rvv10 (spin) | 500 | Al4O6 | 8.514 | 13 | −95.09788 |  | 0.0292 |
| VASP | r2scan+rvv10 | 600 | Al4O6 | 8.441 | 10 | −95.10422 | 0.030 | 0.0027 |
| VASP | r2scan+rvv10 | 600 | Al4O6 | 8.441 | 32 | −95.10554 | 0.064 | 0.0028 |
| VASP | r2scan+rvv10 (spin) | 500 | Hg4O4 | 16.745 | 16 | −221.33204 |  | 0.0650 |
| VASP | r2scan+rvv10 | 600 | Hg4O4 | 16.084 | 10 | −221.40338 | 0.040 | 0.0021 |
| VASP | r2scan+rvv10 | 600 | Hg4O4 | 16.084 | 36 | −221.39152 | 0.082 | 0.0040 |
| VASP | r2scan+rvv10 (spin) | 500 | Sc6Al2O12 | 11.014 | 6 | −239.67618 |  | 0.1189 |
| VASP | r2scan+rvv10 | 600 | Sc6Al2O12 | 10.898 | 6 | −239.73476 | 0.063 | 0.0097 |
| VASP | r2scan+rvv10 | 600 | Sc6Al2O12 | 10.898 | 20 | −239.73561 | 0.031 | 0.0108 |
| VASP | r2scan+rvv10 (spin) | 500 | Y12Al20O48 | 10.815 | 3 | −942.41381 |  | 0.0539 |
| VASP | r2scan+rvv10 | 600 | Y12Al20O48 | 10.757 | 3 | −942.42370 | 0.024 | 0.0019 |
| VASP | r2scan+rvv10 | 600 | Y12Al20O48 | 10.757 | 4 | −942.42467 | 0.025 | 0.0017 |
| VASP | r2scan+rvv10 (spin) | 500 | Sr4Ti3O10 | 12.629 | 6 | −239.85817 |  | 0.1209 |
| VASP | r2scan+rvv10 | 600 | Sr4Ti3O10 | 12.515 | 6 | −239.90950 | 0.061 | 0.0112 |
| VASP | r2scan+rvv10 | 600 | Sr4Ti3O10 | 12.515 | 21 | −239.91451 | 0.033 | 0.0123 |
| VASP | r2scan+rvv10 (spin) | 500 | Sr3Ti6O15 | 12.207 | 9 | −317.57093 |  | 0.1119 |
| VASP | r2scan+rvv10 | 600 | Sr3Ti6O15 | 12.087 | 6 | −317.65984 | 0.054 | 0.0225 |
| VASP | r2scan+rvv10 | 600 | Sr3Ti6O15 | 12.087 | 29 | −317.66149 | 0.049 | 0.0236 |
| VASP | r2scan+rvv10 (spin) | 500 | Sr2Ti2O6 | 11.924 | 12 | −138.81966 |  | 0.0113 |
| VASP | r2scan+rvv10 | 600 | Sr2Ti2O6 | 11.824 | 6 | −138.82497 | 0.016 | 0.0024 |
| VASP | r2scan+rvv10 | 600 | Sr2Ti2O6 | 11.824 | 27 | −138.84486 | −0.047 | 0.0079 |
| VASP | r2scan+rvv10 (spin) | 500 | Sr1Ti1O3 | 11.953 | 10 | −69.40312 |  | 0.0000 |
| VASP | r2scan+rvv10 | 600 | Sr1Ti1O3 | 11.838 | 8 | −69.41025 | 0.042 | 0.0000 |
| VASP | r2scan+rvv10 | 600 | Sr1Ti1O3 | 11.838 | 28 | −69.42068 | −0.004 | 0.0000 |
| VASP | r2scan+rvv10 (spin) | 500 | Sr4Ti4O12 | 11.917 | 10 | −277.63414 |  | 0.0083 |
| VASP | r2scan+rvv10 | 600 | Sr4Ti4O12 | 11.824 | 8 | −277.65443 | 0.029 | 0.0086 |
| VASP | r2scan+rvv10 | 600 | Sr4Ti4O12 | 11.824 | 26 | −277.68853 | −0.005 | 0.0086 |
| VASP | r2scan+rvv10 (spin) | 500 | Sr2Al24O38 | 9.212 | 4 | −635.36777 |  | 0.0792 |
| VASP | r2scan+rvv10 | 600 | Sr2Al24O38 | 9.144 | 3 | −635.38007 | 0.017 | 0.0121 |
| VASP | r2scan+rvv10 | 600 | Sr2Al24O38 | 9.144 | 12 | −635.38818 | 0.004 | 0.0125 |
| VASP | r2scan+rvv10 (spin) | 500 | Y4Al4Ti4O20 | 10.953 | 9 | −397.94327 |  | 0.1422 |
| VASP | r2scan+rvv10 | 600 | Y4Al4Ti4O20 | 10.846 | 6 | −398.00658 | 0.058 | 0.0113 |
| VASP | r2scan+rvv10 | 600 | Y4Al4Ti4O20 | 10.846 | 18 | −398.00817 | 0.061 | 0.0117 |
